# A shear to the peak of the stress for S1: Zr2Si3Se9O

Its self-consistent runs, the preliminary ones and those for corrections included. Energies and band edges depend on the cutoff and k-points, and different programs and functionals share no zero. A gap that is reported also takes in k-points off these meshes
| Program | Functional | Cutoff (eV) | Cell | Å³/atom | k-points | Energy (eV) | Band edges on its mesh (eV) | Pressure (GPa) | Largest force (eV/Å) |
| --- | --- | --- | --- | --- | --- | --- | --- | --- | --- |
| Our DFT code | r2scan+rvv10 | 500 | Zr6Si9O3Se27 | 25.937 | 9 | −180530.76153 | 6.3997 6.9446 | −0.000 | 0.0020 |
| Our DFT code | r2scan+rvv10 | 500 | Zr6Si9O3Se27 | 25.937 | 34 | −180530.76474 | 6.3991 6.9448 | −0.003 | 0.0041 |
| Our DFT code | r2scan+rvv10 | 500 | Zr6Si9O3Se27 | 25.937 | 16 | −180530.76612 | 6.3980 6.9647 | −0.004 | 0.0055 |
| Our DFT code | r2scan+rvv10 | 500 | Zr6Si9O3Se27 | 25.937 | 18 | −180530.76154 | 6.3992 6.9448 | −0.004 | 0.0022 |
| Our DFT code | r2scan+rvv10 | 500 | Zr6Si9O3Se27 | 26.197 | 18 | −180530.71057 | 6.2003 6.8457 | −0.502 | 0.0009 |
| Our DFT code | r2scan+rvv10 | 500 | Zr6Si9O3Se27 | 26.197 | 18 | −180530.75444 | 6.2788 6.8253 | −0.123 | 0.0010 |
| Our DFT code | r2scan+rvv10 | 500 | Zr6Si9O3Se27 | 26.197 | 18 | −180530.75463 | 6.2772 6.8286 | −0.130 | 0.0020 |
| Our DFT code | r2scan+rvv10 | 500 | Zr6Si9O3Se27 | 25.937 | 18 | −180530.75756 | 6.3989 6.9448 | −0.001 | 0.0008 |
| Our DFT code | r2scan+rvv10 | 500 | Zr6Si9O3Se27 | 25.937 | 18 | −180530.75883 | 6.4002 6.9421 | 0.011 | 0.0018 |
| Our DFT code | r2scan+rvv10 | 500 | Zr6Si9O3Se27 | 25.944 | 18 | −180530.76159 | 6.3978 6.9412 | −0.000 | 0.0016 |
| Our DFT code | r2scan+rvv10 | 500 | Zr6Si9O3Se27 | 25.965 | 18 | −180530.69644 | 6.3898 6.9372 | 0.036 | 0.0010 |
| Our DFT code | r2scan+rvv10 | 500 | Zr6Si9O3Se27 | 26.023 | 18 | −180530.69738 | 6.3597 6.9107 | −0.000 | 0.0012 |
| Our DFT code | r2scan+rvv10 | 500 | Zr6Si9O3Se27 | 26.127 | 18 | −180530.56415 | 6.3093 6.8726 | 0.044 | 0.0014 |
| Our DFT code | r2scan+rvv10 | 500 | Zr6Si9O3Se27 | 26.247 | 18 | −180530.56596 | 6.2556 6.8167 | −0.002 | 0.0012 |
| Our DFT code | r2scan+rvv10 | 500 | Zr6Si9O3Se27 | 26.242 | 18 | −180530.56603 | 6.2567 6.8189 | 0.001 | 0.0006 |
| Our DFT code | r2scan+rvv10 | 500 | Zr6Si9O3Se27 | 25.984 | 18 | −180530.73768 | 6.3791 6.9250 | −0.004 | 0.0007 |
| Our DFT code | r2scan+rvv10 | 500 | Zr6Si9O3Se27 | 25.972 | 18 | −180530.73773 | 6.3843 6.9303 | −0.000 | 0.0018 |
| Our DFT code | r2scan+rvv10 | 500 | Zr6Si9O3Se27 | 26.075 | 18 | −180530.62778 | 6.3336 6.8937 | 0.017 | 0.0008 |
| Our DFT code | r2scan+rvv10 | 500 | Zr6Si9O3Se27 | 26.127 | 18 | −180530.62807 | 6.3105 6.8695 | −0.001 | 0.0014 |
| Our DFT code | r2scan+rvv10 | 500 | Zr6Si9O3Se27 | 26.075 | 18 | −180530.66410 | 6.3352 6.8899 | −0.002 | 0.0005 |
| Our DFT code | r2scan+rvv10 | 500 | Zr6Si9O3Se27 | 26.179 | 18 | −180530.59270 | 6.2860 6.8482 | 0.004 | 0.0007 |
| Our DFT code | r2scan+rvv10 | 500 | Zr6Si9O3Se27 | 26.186 | 18 | −180530.59277 | 6.2821 6.8451 | −0.001 | 0.0007 |
